# Thermal expansion and heat capacity: MoXeO3, polymorph S227

The nominal charges in MoXeO3 are Mo +4, Xe +2 and O -2.

The phonons here are calculated in the learned interatomic potential that was used for the structure search.

## Polymorph S227

The structure (P2_1/c, 40 atoms) was taken from DFT and relaxed again in the learned potential, since phonons need a structure at rest in the forces that are used. Its volume went from 22.046 to 22.149 Å³ per atom, a change of 0.5%, and the furthest that an atom moved within the cell was 0.029 Å. The conventional cell is then a = 16.397, b = 6.820 and c = 7.965 Å, with α = 90.0°, β = 96.0° and γ = 90.0°.

The force constants come from moving each of the 40 atoms of the primitive cell by ±0.02 Å along three axes, in a supercell of 1840 atoms whose shortest repeat is 37.3 Å. On a mesh of 10×10×4 wave vectors, which avoids Γ, the frequencies reach 31.03 THz and average 9.94 THz. As interpolated, the lowest is imaginary, at 0.17i THz, and the 0.02% of the modes that are imaginary or under 0.1 THz are left out of every sum.

The softest interpolated modes were calculated again in supercells that hold their wave vectors, which are given in the conventional cell's reciprocal axes.

| q | Atoms in the supercell | Lowest mode as interpolated (THz) | Calculated directly (THz) |
| --- | --- | --- | --- |
| (1/2, 0, 0) | 80 | 0.35i | 0.21 |

The harmonic modes give the following.

| T (K) | Heat capacity at a fixed cell (J/(K mol of atoms)) | Vibrational entropy (J/(K mol of atoms)) |
| --- | --- | --- |
| 50 | 7.34 | 6.84 |
| 100 | 11.65 | 13.32 |
| 150 | 14.69 | 18.66 |
| 200 | 16.76 | 23.19 |
| 250 | 18.27 | 27.10 |
| 300 | 19.45 | 30.54 |
| 350 | 20.38 | 33.61 |
| 400 | 21.12 | 36.38 |
| 450 | 21.71 | 38.90 |
| 500 | 22.18 | 41.21 |
| 600 | 22.88 | 45.32 |
| 700 | 23.36 | 48.89 |
| 800 | 23.69 | 52.03 |
| 900 | 23.93 | 54.84 |
| 1000 | 24.11 | 57.37 |

As a test, six supercells were drawn from the harmonic phonons' own distribution of displacements, with zero-point motion. This is the rms force that the harmonic constants miss in them, as a share of the whole, at the first of 100, 300 and 600 K where it passes 40%. The test's supercell is smaller than the phonons', and has harmonic constants of its own. A large share need not shift an element's mean frequency much.

| T (K) | All atoms of S227 | O | Mo | Xe |
| --- | --- | --- | --- | --- |
| 300 | 29% | 29% | 28% | 54% |
| 600 | 46% | 48% | 41% | 73% |

Polymorph S227's thermal expansion couldn't be calculated. To first order, warming to 300 K would strain it by 1.5% in the mean and 3.5% along one direction, and that theory is used only up to 1.7% and 3%. On the 10×10×4 mesh that gives the expansion, which can miss softer modes between its points, its lowest interpolated branch reaches 0.17i THz, and so soft a branch can make the strains from warming far too large. With the force constants interpolated between the supercell's own wave vectors, S227 has imaginary modes down to 0.35i THz, which are left out of any sum that meets them. At q = (1/2, 0, 0) in the conventional cell's reciprocal axes, interpolation gives 0.35i THz, and a supercell that holds that wave vector gives 0.21 THz. So that mode is an artefact of the interpolation. False softness tends to overstate the atoms' thermal motion, and makes other values that hang on the lowest modes less sure. In S227 46% of the rms force at 600 K isn't harmonic, so its values at that temperature and above are rough. For Xe in S227 54% of the rms force isn't harmonic at 300 K, so that element's motion is rough from there. No separate long-range electric term is added to the phonons, so the splitting of longitudinal from transverse optical modes is missing at Γ and rough near it. Values above room temperature assume that the phase survives.
